# Phonons of NaCl in DFT: Cs8Na8LiGaCuAgCl20

Calculated with VASP (r²SCAN+rVV10) and phonopy.

## The displacements

| Run | Atom | Displacement (Å) | Energy above the undisplaced cell (meV) | Restoring force over displacement (eV/Å²) | Electronic steps |
| --- | --- | --- | --- | --- | --- |
| 1 | Na 1 | 0.0107 0.0053 0.0160 | 0.55 | 2.445 | 11 |
| 2 | Cl 21 | 0.0107 0.0053 0.0160 | 0.61 | 3.054 | 11 |
| 3 | Na 1 | −0.0107 −0.0053 −0.0160 | 0.55 | 2.445 | 13 |
| 4 | Cl 21 | −0.0107 −0.0053 −0.0160 | 0.61 | 3.052 | 12 |

## The run that the report quotes

```
DAV:   5    -0.266176608493E+03    0.14913E-02   -0.55790E-04   416   0.115E-01    0.563E-02
DAV:   6    -0.266175833987E+03    0.77451E-03   -0.99333E-05   528   0.584E-02    0.274E-02
DAV:   7    -0.266175974294E+03   -0.14031E-03   -0.71012E-06   368   0.167E-02    0.765E-03
DAV:   8    -0.266175872615E+03    0.10168E-03   -0.21757E-06   272   0.763E-03    0.523E-03
DAV:   9    -0.266175911554E+03   -0.38939E-04   -0.12562E-06   240   0.545E-03    0.225E-03
DAV:  10    -0.266175916251E+03   -0.46976E-05   -0.23305E-07   224   0.341E-03    0.111E-03
DAV:  11    -0.266175917406E+03   -0.11550E-05   -0.13480E-07   224   0.178E-03
   1 F= -.26617592E+03 E0= -.26617592E+03  d E =-.804909E-14
```

```
  FREE ENERGIE OF THE ION-ELECTRON SYSTEM (eV)
  ---------------------------------------------------
  free  energy   TOTEN  =      -266.17591741 eV

  energy  without entropy=     -266.17591741  energy(sigma->0) =     -266.17591741
 POSITION                                       TOTAL-FORCE (eV/Angst)
 -----------------------------------------------------------------------------------
     -2.77580      5.55160     11.10320        -0.001085     -0.001272     -0.001999
     -2.77580      8.32740     13.87900        -0.000570      0.001347     -0.000368
     -2.77580      5.55160     -0.00000        -0.000561      0.001370     -0.000356
     -2.77580      8.32740      2.77580        -0.001069     -0.001255     -0.002022
      2.77580      2.77580      8.32740         0.007670      0.000898      0.002555
     -2.77580      2.77580      2.77580         0.001018     -0.000247     -0.000116
      0.00000      5.55160     13.87900         0.001746      0.000823      0.011926
     -5.55160      5.55160      8.32740         0.001682      0.004336      0.002541
      0.00000      5.55160      2.77580         0.000002     -0.001627     -0.000116
     -0.00000      8.32740      5.55160         0.001721      0.004260      0.002588
     -5.55160      8.32740      0.00000         0.001656      0.000806      0.013338
      0.00000      2.77580      5.55160        -0.000865     -0.000126     -0.000790
     -2.77580      2.77580      8.32740         0.008168      0.000861      0.002469
     -5.55160     11.10320      8.32740        -0.000890     -0.000131     -0.000775
     -2.77580     11.10320     11.10320         0.001013     -0.000259     -0.000120
     -5.55160      5.55160      2.77580         0.000003      0.000162     -0.001096
     -5.55160      8.32740      5.55160        -0.000874      0.000528      0.000042
     -2.77580      5.55160      5.55160         0.000509     -0.000534      0.000641
     -2.77580      8.32740      8.32740         0.000501     -0.000534      0.000653
      0.00000      5.55160      8.32740        -0.000878      0.000526      0.000042
      0.01069      0.00535      0.01604        -0.032905     -0.016321     -0.048792
     -0.00000      2.77580      2.77580        -0.000311      0.004276      0.004029
      0.00000      5.55160      5.55160         0.000234      0.000179     -0.000251
      0.00000      8.32740      8.32740        -0.000206     -0.002429      0.001391
     -5.55160      8.32740      2.77580         0.000195      0.000119      0.001110
      0.00000      2.77580      8.32740         0.001164     -0.000198     -0.000503
     -8.32740     11.10320      8.32740         0.005271     -0.000081      0.005173
      2.77580      2.77580      5.55160         0.005155     -0.000064      0.004918
      2.77580      5.55160      8.32740         0.000671     -0.001639     -0.000982
     -2.77580      5.55160      2.77580         0.000075      0.000199      0.000574
     -2.77580      8.32740      5.55160         0.002644      0.002973     -0.001245
     -2.77580     11.10320      8.32740        -0.001921     -0.000263      0.000405
     -5.55160     11.10320     11.10320        -0.000228      0.004151      0.003916
     -8.32740      8.32740      5.55160         0.000588     -0.001660     -0.001022
     -5.55160      8.32740      8.32740         0.000138      0.000232     -0.000132
     -2.77580      5.55160      8.32740         0.002627      0.003012     -0.001185
     -2.77580      8.32740     11.10320        -0.000022      0.000229      0.000640
     -0.00000      5.55160     11.10320         0.000218      0.000108      0.001161
     -5.55160      5.55160      5.55160        -0.000324     -0.002452      0.001383
     -2.77580      2.77580      5.55160        -0.001959     -0.000305      0.000374
 -----------------------------------------------------------------------------------
    total drift:                               -0.000773      0.000637      0.000653
```

## Frequencies at the wave vectors that the supercell holds, in THz

(0.200, −0.100, 0.300): 2.47 2.80 4.95 5.28 5.80 6.36

(−0.000, 0.500, 0.500): 2.59 2.59 4.31 5.90 5.90 6.21

(−0.300, 0.150, 0.050): 3.04 3.71 4.60 4.92 5.46 6.91

(0.200, 0.400, −0.200): 3.29 4.08 4.14 5.52 5.94 5.96

(0.500, −0.250, 0.250): 3.64 3.64 4.51 5.08 6.10 6.10

Further known sources of error: the phonons' missing dipole–dipole term.
